# Charges and bonding: Ta5Sb4As5Se8N18, polymorph S12

Calculated with VASP (r²SCAN+rVV10 and r²SCAN).

The nominal charges in Ta5Sb4As5Se8N18 are Ta +5, Sb +5, As +5, Se -2 and N -3.

Charges and bonding of Ta5Sb4As5Se8N18 in polymorph S12
Structure: S12 (P1), 40 atoms
Method: Bader basins of the density in r²SCAN with rVV10, by critic2

Bader charges (e) and basin volumes (Å³), as each element's mean (± is the change with lighter settings, and at least 0.01)
Ta: +2.07 ± 0.01, nominal charge +5, volume 12.5, sites from +1.65 to +2.39
Sb: +0.36 ± 0.01, nominal charge +5, volume 34.2, sites from +0.06 to +0.95
As: -0.02 ± 0.01, nominal charge +5, volume 26.0, sites from -0.25 to +0.33
Se: -0.70 ± 0.01, nominal charge -2, volume 31.2, sites from -0.84 to -0.35
N: -0.34 ± 0.01, nominal charge -3, volume 19.3, sites from -1.57 to +0.03
Nominal charges are assumed with the formula, for every polymorph alike, and need not be this structure's oxidation states

Hirshfeld charges (e), as each element's mean
Ta +0.35, Sb +0.11, As +0.04, Se -0.14, N -0.07

Least density on the line between neighbours (e/Å³), as a mean, with their mean distance and the ELF there
N–N: 4.81 at 1.10 Å, ELF 0.87
Ta–N: 0.84 at 2.07 Å, ELF 0.39
As–Se: 0.58 at 2.44 Å, ELF 0.74
As–As: 0.55 at 2.47 Å, ELF 0.77
Sb–As: 0.47 at 2.63 Å, ELF 0.71
Ta–As: 0.47 at 2.62 Å, ELF 0.55
Sb–Se: 0.41 at 2.71 Å, ELF 0.52
Ta–Se: 0.41 at 2.69 Å, ELF 0.43

Range of the smooth density's electrostatic energy at the nuclei, among each element's sites (eV; not core levels: no exchange, correlation or one-centre terms)
Ta 1.07, Sb 0.91, As 0.79, Se 0.61, N 2.85

Wall time and hardware
Rough PBE steps, only to start the orbitals (for the charges), in VASP at 600 eV, 40 atoms of S12 (P1), 32 k-points, 208 bands: 1189 s on 16 CPU cores (AMD EPYC)
r²SCAN+rVV10, self-consistent (for the charges), in VASP at 600 eV, 40 atoms of S12 (P1), 32 k-points, 208 bands: 1782 s on 16 CPU cores (AMD EPYC)
r²SCAN+rVV10, ELF of converged orbitals (for the charges), in VASP at 600 eV, 40 atoms of S12 (P1), 32 k-points, 208 bands: 27 s on 16 CPU cores (AMD EPYC)
Rough PBE steps, only to start the orbitals (for the charges' error bars), in VASP at 500 eV, 40 atoms of S12 (P1), 8 k-points, 205 bands: 220 s on 16 CPU cores (AMD EPYC)
r²SCAN, self-consistent (for the charges' error bars), in VASP at 500 eV, 40 atoms of S12 (P1), 8 k-points, 205 bands: 246 s on 16 CPU cores (AMD EPYC)
Bader basins in critic2, 40 atoms of S12 (P1), grid 54×180×320: 9.3 s with 16 CPU threads (AMD EPYC)
Hirshfeld charges in critic2, 40 atoms of S12 (P1), grid 54×180×320: 12.4 s with 16 CPU threads (AMD EPYC)
